# A pull to the peak of the stress for S1: Lu2Cr3I12F3

Its self-consistent runs, the preliminary ones and those for corrections included. Energies and band edges depend on the program, functional, cutoff and k-points. A gap that is reported also takes in k-points off these meshes
| Program | Functional | Cutoff (eV) | Cell | Å³/atom | k-points | Energy (eV) | Band edges on its mesh (eV) | Pressure (GPa) | Largest force (eV/Å) |
| --- | --- | --- | --- | --- | --- | --- | --- | --- | --- |
| Our DFT code | r2scan+rvv10 (spin) | 500 | Lu4Cr6I24F6 | 34.441 | 4 | −264776.66115 | 5.1314 6.4277 | −0.307 | 0.1729 |
| Our DFT code | r2scan+rvv10 (spin) | 500 | Lu4Cr6I24F6 | 34.013 | 4 | −264776.68199 | 5.3145 6.5737 | −0.000 | 0.0017 |
| Our DFT code | r2scan+rvv10 (spin) | 500 | Lu4Cr6I24F6 | 34.013 | 13 | −264776.68392 | 5.3161 6.5479 | −0.001 | 0.0017 |
| Our DFT code | r2scan+rvv10 (spin) | 500 | Lu4Cr6I24F6 | 34.161 | 6 | −264776.66676 | 5.2601 6.4891 | −0.131 | 0.0006 |
| Our DFT code | r2scan+rvv10 (spin) | 500 | Lu4Cr6I24F6 | 34.504 | 6 | −264776.64945 | 5.1403 6.3631 | −0.325 | 0.0012 |
| Our DFT code | r2scan+rvv10 (spin) | 500 | Lu4Cr6I24F6 | 34.504 | 6 | −264776.66164 | 5.1122 6.3793 | −0.223 | 0.0003 |
| Our DFT code | r2scan+rvv10 (spin) | 500 | Lu4Cr6I24F6 | 34.160 | 6 | −264776.66035 | 5.2583 6.4938 | −0.186 | 0.0008 |
| Our DFT code | r2scan+rvv10 (spin) | 500 | Lu4Cr6I24F6 | 34.188 | 6 | −264776.66703 | 5.2453 6.4821 | −0.130 | 0.0016 |
| Our DFT code | r2scan+rvv10 (spin) | 500 | Lu4Cr6I24F6 | 34.693 | 6 | −264776.43562 | 5.0626 6.2751 | −0.468 | 0.0015 |
| Our DFT code | r2scan+rvv10 (spin) | 500 | Lu4Cr6I24F6 | 34.726 | 6 | −264776.43571 | 5.0469 6.2652 | −0.475 | 0.0020 |
| Our DFT code | r2scan+rvv10 (spin) | 500 | Lu4Cr6I24F6 | 35.403 | 6 | −264775.76148 | 4.8294 5.9732 | −0.872 | 0.0013 |
| Our DFT code | r2scan+rvv10 (spin) | 500 | Lu4Cr6I24F6 | 36.032 | 6 | −264774.72422 | 4.6874 5.6866 | −1.238 | 0.0016 |
| Our DFT code | r2scan+rvv10 (spin) | 500 | Lu4Cr6I24F6 | 36.032 | 12 | −264774.72447 | 4.6874 5.6761 | −1.238 | 0.0016 |
| Our DFT code | r2scan+rvv10 (spin) | 500 | Lu4Cr6I24F6 | 36.101 | 12 | −264774.72493 | 4.6566 5.6557 | −1.249 | 0.0027 |
| Our DFT code | r2scan+rvv10 (spin) | 500 | Lu4Cr6I24F6 | 36.754 | 12 | −264773.36462 | 4.5412 5.3608 | −1.614 | 0.0025 |
| Our DFT code | r2scan+rvv10 (spin) | 500 | Lu4Cr6I24F6 | 37.364 | 12 | −264772.68484 | 4.2384 4.9776 | −1.538 | 0.0059 |
| Our DFT code | r2scan+rvv10 (spin) | 500 | Lu4Cr6I24F6 | 36.996 | 12 | −264773.07234 | 4.2956 5.1647 | −1.124 | 0.0037 |
| Our DFT code | r2scan+rvv10 (spin) | 500 | Lu4Cr6I24F6 | 36.979 | 12 | −264773.10437 | 4.2918 5.2063 | −0.988 | 0.0091 |
| Our DFT code | r2scan+rvv10 (spin) | 500 | Lu4Cr6I24F6 | 36.433 | 12 | −264774.08249 | 4.5964 5.5067 | −1.432 | 0.0067 |
| Our DFT code | r2scan+rvv10 (spin) | 500 | Lu4Cr6I24F6 | 37.065 | 12 | −264772.57975 | 4.4876 5.2147 | −1.784 | 0.0114 |
| Our DFT code | r2scan+rvv10 (spin) | 500 | Lu4Cr6I24F6 | 36.978 | 12 | −264772.58200 | 4.5185 5.2392 | −1.755 | 0.0103 |
| Our DFT code | r2scan+rvv10 (spin) | 500 | Lu4Cr6I24F6 | 36.850 | 12 | −264772.58313 | 4.5613 5.2750 | −1.714 | 0.0009 |
| Our DFT code | r2scan+rvv10 (spin) | 500 | Lu4Cr6I24F6 | 36.809 | 12 | −264772.58316 | 4.5704 5.2862 | −1.700 | 0.0067 |
| Our DFT code | r2scan+rvv10 (spin) | 500 | Lu4Cr6I24F6 | 36.784 | 12 | −264772.98073 | 4.5559 5.3246 | −1.655 | 0.0067 |
| Our DFT code | r2scan+rvv10 (spin) | 500 | Lu4Cr6I24F6 | 36.828 | 12 | −264772.99060 | 4.3711 5.1557 | −1.285 | 0.0088 |
| Our DFT code | r2scan+rvv10 (spin) | 500 | Lu4Cr6I24F6 | 36.322 | 12 | −264773.29544 | 4.4828 5.3844 | −0.822 | 0.0070 |
| Our DFT code | r2scan+rvv10 (spin) | 500 | Lu4Cr6I24F6 | 36.678 | 12 | −264773.32075 | 4.3604 5.3103 | −0.822 | 0.0081 |
| Our DFT code | r2scan+rvv10 (spin) | 500 | Lu4Cr6I24F6 | 36.977 | 12 | −264773.32517 | 4.2624 5.2297 | −0.888 | 0.0037 |
| Our DFT code | r2scan+rvv10 (spin) | 500 | Lu4Cr6I24F6 | 37.092 | 12 | −264773.32614 | 4.2276 5.1991 | −0.916 | 0.0099 |
| Our DFT code | r2scan+rvv10 (spin) | 500 | Lu4Cr6I24F6 | 37.306 | 12 | −264773.32722 | 4.1732 5.1411 | −0.965 | 0.0025 |
| Our DFT code | r2scan+rvv10 (spin) | 500 | Lu4Cr6I24F6 | 37.213 | 12 | −264773.32777 | 4.2037 5.1644 | −0.947 | 0.0098 |
| Our DFT code | r2scan+rvv10 (spin) | 500 | Lu4Cr6I24F6 | 37.028 | 12 | −264773.32759 | 4.2765 5.2135 | −0.905 | 0.0094 |
| Our DFT code | r2scan+rvv10 (spin) | 500 | Lu4Cr6I24F6 | 37.137 | 12 | −264773.32811 | 4.2353 5.1833 | −0.929 | 0.0119 |
